# Searches of neighbouring compositions: Rb9Ca5Sn4H27

DFT here is VASP in r²SCAN+rVV10. “The potential” is a learned interatomic potential.

Rb3CaH5, as DFT relaxed it:
Cm; a 6.234, b 6.234, c 30.985, α 90.0, β 90.0, γ 90.0
Rb 2a 0.483 0.000 0.103
Rb 2a 0.482 0.000 0.244
Rb 2a 0.983 0.000 0.007
Rb 2a 0.481 0.000 0.436
Rb 2a 0.481 0.000 0.578
Rb 2a 0.981 0.000 0.340
Rb 2a 0.482 0.000 0.912
Rb 2a 0.981 0.000 0.675
Rb 2a 0.982 0.000 0.816
Ca 2a 0.983 0.000 0.174
Ca 2a 0.981 0.000 0.507
Ca 2a 0.482 0.000 0.745
H 2a 0.983 0.000 0.099
H 2a 0.982 0.000 0.248
H 4b 0.733 0.750 0.174
H 2a 0.483 0.000 0.007
H 2a 0.981 0.000 0.433
H 2a 0.981 0.000 0.582
H 4b 0.731 0.750 0.507
H 2a 0.481 0.000 0.340
H 4b 0.732 0.250 0.745
H 2a 0.982 0.000 0.911
H 2a 0.481 0.000 0.671
H 2a 0.482 0.000 0.819
Rb has 6 or 9 H at 2.87–3.12 Å; Ca has 6 H at 2.20–2.30 Å.

The relaxation of Rb3CaH5 on the coarser k-mesh, printed by the script:
step   energy/eV  volume/Å³  force/(eV/Å)  pressure/GPa  cycles
   1  -240.05988    594.695        0.0204         0.158       5
   2  -240.06279    606.668        0.0233        -0.182      13
   3  -240.06675    602.062        0.0042        -0.047      16

VASP's OSZICAR for Rb3CaH5, on the final 5×5×1 k-mesh:
       N       E                     dE             d eps       ncg     rms          rms(c)
DAV:   1    -0.240052407950E+03   -0.24005E+03   -0.60527E-05  3392   0.351E-02    0.149E-01
DAV:   2    -0.240052408244E+03   -0.29481E-06   -0.33689E-06  1816   0.177E-02    0.139E-01
DAV:   3    -0.240052408464E+03   -0.21968E-06   -0.26780E-06  1728   0.135E-02    0.383E-02
DAV:   4    -0.240052408773E+03   -0.30943E-06   -0.19872E-06  1712   0.140E-02    0.408E-03
DAV:   5    -0.240052408851E+03   -0.77445E-07   -0.13552E-06  1648   0.103E-02
   1 F= -.24005241E+03 E0= -.24005241E+03  d E =-.500128E-34

Rb2Sn2H, as DFT relaxed it:
P-1; a 7.565, b 7.863, c 13.256, α 75.3, β 85.8, γ 64.2
Rb 2i 0.401 0.331 0.911
Rb 2i 0.255 0.825 0.557
Rb 2i 0.954 0.895 0.857
Rb 2i 0.739 0.715 0.370
Sn 2i 0.127 0.570 0.148
Sn 2i 0.497 0.784 0.808
Sn 2i 0.802 0.723 0.652
Sn 2i 0.296 0.609 0.330
H 2i 0.072 0.791 0.372
H 2i 0.443 0.067 0.126
Rb has 1 or 2 H at 2.84–3.35 Å; Sn has 1 bonded H or none, the nearest at 1.84 Å.

The relaxation of Rb2Sn2H on the coarser k-mesh, printed by the script:
step   energy/eV  volume/Å³  force/(eV/Å)  pressure/GPa  cycles
   1  -341.33228    669.792        0.1415         0.549      24
   2  -341.34945    683.266        0.1428         0.236      19
   3  -341.36278    684.799        0.0105         0.024      21
   4  -341.36401    685.124        0.0198         0.001      19
   5  -341.36384    686.951        0.0112        -0.081      35
   6  -341.36425    685.754        0.0071        -0.029      37

VASP's OSZICAR for Rb2Sn2H, on the final 4×4×2 k-mesh:
       N       E                     dE             d eps       ncg     rms          rms(c)
DAV:   1    -0.341238291548E+03   -0.34124E+03   -0.42634E+00  7448   0.181E+01    0.178E+01
DAV:   2    -0.341302447188E+03   -0.64156E-01   -0.51134E-01  8896   0.107E+01    0.151E+01
DAV:   3    -0.341353279788E+03   -0.50833E-01   -0.72564E-01  9040   0.736E+00    0.396E+01
DAV:   4    -0.341335428784E+03    0.17851E-01   -0.42145E-01  9088   0.768E+00    0.422E+00
DAV:   5    -0.341345732910E+03   -0.10304E-01   -0.95478E-02  9496   0.223E+00    0.112E+01
DAV:   6    -0.341357373466E+03   -0.11641E-01   -0.46010E-02  9472   0.140E+00    0.277E+00
DAV:   7    -0.341358879432E+03   -0.15060E-02   -0.10769E-02  9544   0.541E-01    0.693E+00
DAV:   8    -0.341362552593E+03   -0.36732E-02   -0.99110E-03  9584   0.553E-01    0.156E+01
DAV:   9    -0.341366748237E+03   -0.41956E-02   -0.95968E-03  8664   0.369E-01    0.226E+01
DAV:  10    -0.341366965392E+03   -0.21716E-03   -0.27677E-03  8680   0.162E-01    0.234E+01
DAV:  11    -0.341366482576E+03    0.48282E-03   -0.74188E-04  6232   0.368E-01    0.237E+01
DAV:  12    -0.341367247714E+03   -0.76514E-03   -0.40333E-04  5856   0.125E-01    0.248E+01
DAV:  13    -0.341362967869E+03    0.42798E-02   -0.17357E-03  8216   0.388E-01    0.216E+01
DAV:  14    -0.341357734083E+03    0.52338E-02   -0.12718E-02  8576   0.697E-01    0.118E+01
DAV:  15    -0.341357329699E+03    0.40438E-03   -0.50226E-03  8144   0.491E-01    0.100E+01
DAV:  16    -0.341357028097E+03    0.30160E-03   -0.23665E-03  7160   0.425E-01    0.749E+00
DAV:  17    -0.341356825842E+03    0.20226E-03   -0.29536E-03  8008   0.699E-01    0.404E+00
DAV:  18    -0.341356873938E+03   -0.48096E-04   -0.62592E-04  7680   0.195E-01    0.322E+00
DAV:  19    -0.341356752776E+03    0.12116E-03   -0.51554E-04  5736   0.115E-01    0.165E+00
DAV:  20    -0.341356730086E+03    0.22691E-04   -0.27581E-04  6000   0.149E-01    0.903E-01
DAV:  21    -0.341356715849E+03    0.14237E-04   -0.21285E-04  6176   0.110E-01    0.285E-01
DAV:  22    -0.341356744825E+03   -0.28976E-04   -0.14334E-04  5264   0.156E-01    0.392E-01
DAV:  23    -0.341356795073E+03   -0.50248E-04   -0.43200E-05  3992   0.812E-02    0.346E-01
DAV:  24    -0.341356824743E+03   -0.29670E-04   -0.12477E-05  3160   0.761E-02    0.203E-01
DAV:  25    -0.341356831063E+03   -0.63204E-05   -0.63406E-06  2880   0.754E-02    0.181E-01
DAV:  26    -0.341356833848E+03   -0.27848E-05   -0.62677E-06  2880   0.588E-02
   1 F= -.34135683E+03 E0= -.34135683E+03  d E =-.838963E-18

Rb5Sn4H, as DFT relaxed it:
P1; a 8.652, b 8.670, c 12.472, α 79.6, β 80.6, γ 61.4
Rb 0.684 0.783 0.871
Rb 0.083 0.699 0.297
Rb 0.146 0.745 0.971
Rb 0.200 0.091 0.304
Rb 0.238 0.169 0.006
Rb 0.712 0.856 0.553
Rb 0.273 0.721 0.570
Rb 0.690 0.210 0.292
Rb 0.763 0.257 0.964
Rb 0.844 0.280 0.566
Sn 0.640 0.658 0.338
Sn 0.251 0.058 0.730
Sn 0.063 0.444 0.730
Sn 0.881 0.521 0.144
Sn 0.654 0.902 0.144
Sn 0.288 0.289 0.532
Sn 0.450 0.258 0.732
Sn 0.498 0.665 0.138
H 0.015 0.027 0.128
H 0.965 0.973 0.447
Rb has 0 to 2 H at 2.86–3.19 Å; Sn has no H nearer than 3.73 Å.

The relaxation of Rb5Sn4H on the coarser k-mesh, printed by the script:
step   energy/eV  volume/Å³  force/(eV/Å)  pressure/GPa  cycles
   1  -366.82845     789.16        0.1214         0.407      18
   2  -366.84293    805.046        0.1273         0.129      26
   3  -366.85119    804.746        0.0083         0.006      24

VASP's OSZICAR for Rb5Sn4H, on the final 3×3×2 k-mesh:
       N       E                     dE             d eps       ncg     rms          rms(c)
DAV:   1    -0.367165491351E+03   -0.36717E+03   -0.12723E+01  3904   0.368E+01    0.478E+01
DAV:   2    -0.366911519116E+03    0.25397E+00   -0.16503E+00  4112   0.227E+01    0.348E+01
DAV:   3    -0.366925278464E+03   -0.13759E-01   -0.20090E+00  4160   0.132E+01    0.301E+01
DAV:   4    -0.366835658228E+03    0.89620E-01   -0.63425E-01  4328   0.101E+01    0.331E+00
DAV:   5    -0.366848907043E+03   -0.13249E-01   -0.13395E-01  5024   0.307E+00    0.753E+00
DAV:   6    -0.366851432531E+03   -0.25255E-02   -0.34762E-02  5008   0.127E+00    0.389E+00
DAV:   7    -0.366851761725E+03   -0.32919E-03   -0.12919E-02  4992   0.126E+00    0.331E+00
DAV:   8    -0.366851313064E+03    0.44866E-03   -0.11051E-02  4832   0.627E-01    0.290E+00
DAV:   9    -0.366851497462E+03   -0.18440E-03   -0.31034E-03  4976   0.538E-01    0.186E+00
DAV:  10    -0.366851662091E+03   -0.16463E-03   -0.10395E-03  5120   0.187E-01    0.236E+00
DAV:  11    -0.366851353498E+03    0.30859E-03   -0.58026E-04  4592   0.344E-01    0.198E+00
DAV:  12    -0.366851214311E+03    0.13919E-03   -0.42229E-04  4384   0.188E-01    0.569E-01
DAV:  13    -0.366851229624E+03   -0.15312E-04   -0.13284E-04  3736   0.797E-02    0.518E-01
DAV:  14    -0.366851231598E+03   -0.19746E-05   -0.33014E-05  2792   0.657E-02
   1 F= -.36685123E+03 E0= -.36685123E+03  d E =-.649098E-22

Rb2SnH2, as DFT relaxed it:
P-1; a 4.600, b 5.864, c 11.299, α 104.6, β 90.3, γ 90.0
Rb 2i 0.753 0.101 0.671
Rb 2i 0.252 0.289 0.081
Sn 2i 0.251 0.555 0.587
H 2i 0.251 0.857 0.576
H 2i 0.750 0.213 0.925
Rb has 4 H at 2.77–2.94 Å; Sn has 1 H at 1.81 Å.

The relaxation of Rb2SnH2 on the coarser k-mesh, printed by the script:
step   energy/eV  volume/Å³  force/(eV/Å)  pressure/GPa  cycles
   1  -128.23222    288.615        0.0818         0.401      14
   2  -128.23913    294.425        0.0823         0.109      25
   3  -128.24314    294.933        0.0189         0.013      21

VASP's OSZICAR for Rb2SnH2, on the final 5×4×2 k-mesh:
       N       E                     dE             d eps       ncg     rms          rms(c)
DAV:   1    -0.128279584877E+03   -0.12828E+03   -0.22063E+00  3856   0.135E+01    0.189E+01
DAV:   2    -0.128283605484E+03   -0.40206E-02   -0.27971E-01  3928   0.425E+00    0.129E+01
DAV:   3    -0.128275128420E+03    0.84771E-02   -0.14466E-01  3848   0.258E+00    0.879E+00
DAV:   4    -0.128274604700E+03    0.52372E-03   -0.32967E-02  3824   0.175E+00    0.812E-01
DAV:   5    -0.128274439122E+03    0.16558E-03   -0.10565E-02  3808   0.662E-01    0.347E+00
DAV:   6    -0.128272259034E+03    0.21801E-02   -0.88781E-03  3616   0.504E-01    0.211E+00
DAV:   7    -0.128271970378E+03    0.28866E-03   -0.19362E-03  3296   0.446E-01    0.674E-01
DAV:   8    -0.128272039384E+03   -0.69005E-04   -0.81884E-04  4096   0.151E-01    0.100E+00
DAV:   9    -0.128271925248E+03    0.11414E-03   -0.22336E-04  3488   0.998E-02    0.616E-01
DAV:  10    -0.128271953211E+03   -0.27963E-04   -0.93875E-05  3184   0.550E-02    0.377E-01
DAV:  11    -0.128271959025E+03   -0.58146E-05   -0.11303E-05  2888   0.237E-02    0.253E-01
DAV:  12    -0.128271958508E+03    0.51783E-06   -0.33841E-06  1696   0.237E-02
   1 F= -.12827196E+03 E0= -.12827196E+03  d E =-.608398E-18

RbH, as DFT relaxed it:
Fm-3m; a 5.955, b 5.955, c 5.955, α 90.0, β 90.0, γ 90.0
Rb 4b 0.500 0.000 0.000
H 4a 0.000 0.000 0.000
Rb has 6 H at 2.98 Å.

The relaxation of RbH on the coarser k-mesh, printed by the script:
step  energy/eV  volume/Å³  force/(eV/Å)  pressure/GPa  cycles
   1  -19.82947     54.221             0        -0.342       7
   2  -19.83082     53.143             0        -0.102      11
   3   -19.8309     52.795             0         -0.02      10

VASP's OSZICAR for RbH, on the final 7×7×7 k-mesh:
       N       E                     dE             d eps       ncg     rms          rms(c)
DAV:   1    -0.198299665491E+02   -0.19830E+02   -0.23720E-01  1328   0.146E+00    0.726E+00
DAV:   2    -0.198305303697E+02   -0.56382E-03   -0.28124E-02  1984   0.461E-01    0.305E+00
DAV:   3    -0.198308704140E+02   -0.34004E-03   -0.82600E-03  1888   0.212E-01    0.361E+00
DAV:   4    -0.198311683169E+02   -0.29790E-03   -0.75408E-03  1952   0.165E-01    0.445E+00
DAV:   5    -0.198307889438E+02    0.37937E-03   -0.36602E-03  1968   0.142E-01    0.109E-01
DAV:   6    -0.198308037908E+02   -0.14847E-04   -0.12702E-05  2048   0.128E-02    0.103E-01
DAV:   7    -0.198308031911E+02    0.59965E-06   -0.81599E-07  1872   0.219E-03
   1 F= -.19830803E+02 E0= -.19830803E+02  d E =-.141753E-44

H, as DFT relaxed it:
I4/mmm; a 3.337, b 3.337, c 4.481, α 90.0, β 90.0, γ 90.0
H 4e 0.000 0.000 0.917
H–H contacts of 0.74 Å.

The relaxation of H on the coarser k-mesh, printed by the script:
step  energy/eV  volume/Å³  force/(eV/Å)  pressure/GPa  cycles
   1   -6.82535      23.56        0.0418        -0.071       6
   2   -6.82517     23.091        0.0496        -0.036       6
   3   -6.82555     24.623        0.0082        -0.163       8
   4   -6.82559     25.058        0.0033        -0.183      10
   5   -6.82563     25.383        0.0002        -0.197       8
   6   -6.82574     25.602        0.0082        -0.185       7
   7   -6.82579     25.501             0          -0.2       7
   8   -6.82585     25.142        0.0129        -0.216       7
   9   -6.82586     24.956        0.0004         -0.19       6

VASP's OSZICAR for H, on the final 12×12×14 k-mesh:
       N       E                     dE             d eps       ncg     rms          rms(c)
DAV:   1    -0.682567062122E+01   -0.68257E+01   -0.37428E-02 14716   0.824E-01    0.790E-02
DAV:   2    -0.682577607924E+01   -0.10546E-03   -0.33707E-04 18918   0.681E-02    0.543E-02
DAV:   3    -0.682588349948E+01   -0.10742E-03   -0.19390E-04 15118   0.629E-02    0.107E-02
DAV:   4    -0.682587500511E+01    0.84944E-05   -0.16418E-05 15070   0.179E-02    0.649E-03
DAV:   5    -0.682587942151E+01   -0.44164E-05   -0.47685E-06 16522   0.105E-02    0.102E-03
DAV:   6    -0.682587900385E+01    0.41766E-06   -0.10377E-07 16858   0.145E-03
   1 F= -.68258790E+01 E0= -.68258790E+01  d E =-.757493E-16

The lowest states of the two searches for Rb3Ca2SnH7, in the potential:
group  atoms  Å³/atom  meV/atom
P1        52    20.98       0.0
P1        52    21.22       0.8
P-1       52    21.33       1.4
Cm        52    21.04       1.6
P1        52    21.39       2.8
C2/m      52    21.23       3.0
Amm2      13    19.31      18.0
Fmm2      26    19.43      25.6
P1        26    19.36      27.4
Cm        13    21.02      33.1
P1        52    20.98      34.4
P1        52    21.07      34.7

The lowest of them:
P1; a 8.654, b 10.172, c 14.391, α 88.5, β 72.9, γ 65.0
Rb 0.963 0.736 0.336
Rb 0.326 0.647 0.691
Rb 0.133 0.731 0.997
Rb 0.553 0.460 0.433
Rb 0.046 0.243 0.639
Rb 0.884 0.234 0.993
Rb 0.459 0.785 0.309
Rb 0.825 0.667 0.661
Rb 0.636 0.729 0.993
Rb 0.186 0.311 0.316
Rb 0.566 0.191 0.670
Rb 0.379 0.241 0.994
Ca 0.354 0.956 0.824
Ca 0.160 0.014 0.155
Ca 0.101 0.453 0.830
Ca 0.420 0.509 0.157
Ca 0.853 0.957 0.828
Ca 0.668 0.015 0.156
Ca 0.604 0.454 0.832
Ca 0.913 0.507 0.156
Sn 0.911 0.100 0.431
Sn 0.428 0.915 0.567
Sn 0.555 0.095 0.430
Sn 0.104 0.879 0.542
H 0.103 0.937 0.846
H 0.484 0.706 0.828
H 0.934 0.005 0.124
H 0.293 0.763 0.152
H 0.228 0.203 0.826
H 0.051 0.976 0.320
H 0.294 0.984 0.989
H 0.856 0.457 0.819
H 0.007 0.481 0.992
H 0.165 0.511 0.157
H 0.059 0.257 0.146
H 0.209 0.430 0.664
H 0.321 0.547 0.320
H 0.512 0.483 0.993
H 0.625 0.950 0.791
H 0.973 0.706 0.826
H 0.394 0.020 0.190
H 0.790 0.763 0.152
H 0.958 0.993 0.658
H 0.650 0.967 0.321
H 0.725 0.984 0.991
H 0.350 0.452 0.837
H 0.729 0.205 0.830
H 0.663 0.528 0.144
H 0.535 0.258 0.148
H 0.680 0.433 0.665
H 0.817 0.541 0.319
H 0.580 0.731 0.514
Rb has 3 to 12 H at 2.78–3.41 Å; Ca has 5 or 6 H at 2.14–2.42 Å; Sn has 1 H at 1.80–1.83 Å.

The lowest states of the two searches for Rb4Ca3SnH10, in the potential:
group  atoms  Å³/atom  meV/atom
P1        18    19.02       0.0
P1        18    19.03       0.0
P2        36    19.11       0.2
P1        36    19.67       2.1
P1        36    19.72       3.4
P1        36    19.16       5.5
P1        18    19.29       8.2
P1        18    19.28       8.2
P1        36    20.05       8.4
Cm        18    20.10       8.8
Cm        18    19.07       8.8
P1        36    20.12       9.0

The lowest of them:
P1; a 4.614, b 6.127, c 12.232, α 81.9, β 89.7, γ 89.6
Rb 0.505 0.692 0.135
Rb 0.514 0.813 0.631
Rb 0.512 0.207 0.397
Rb 0.504 0.259 0.885
Ca 0.006 0.760 0.888
Ca 0.003 0.179 0.157
Ca 0.007 0.328 0.624
Sn 0.998 0.704 0.372
H 0.004 0.462 0.019
H 0.010 0.564 0.748
H 0.389 0.691 0.368
H 0.506 0.756 0.888
H 0.005 0.963 0.027
H 0.021 0.054 0.525
H 0.004 0.072 0.773
H 0.503 0.201 0.156
H 0.507 0.320 0.632
H 0.001 0.473 0.276
Rb has 8 to 12 H at 2.84–3.46 Å; Ca has 5 or 6 H at 2.20–2.47 Å; Sn has 2 H at 1.80–1.96 Å.

The lowest states of the two searches for Rb5Ca3Sn2H11, in the potential:
group  atoms  Å³/atom  meV/atom
P1        42    22.55       0.0
P1        42    22.56       1.1
P1        42    21.77       1.5
P1        42    21.82       1.6
P1        42    22.64       2.8
P1        42    21.77       2.9
Cm        21    22.02       7.2
P1        42    21.75       8.1
Cm        21    22.05      15.6
P1        42    21.46      17.6
Cm        21    22.53      18.4
P1        42    21.85      19.6

The lowest of them:
P1; a 7.320, b 8.723, c 16.033, α 75.3, β 86.7, γ 73.1
Rb 0.841 0.665 0.172
Rb 0.945 0.488 0.939
Rb 0.421 0.650 0.864
Rb 0.997 0.951 0.506
Rb 0.522 0.740 0.621
Rb 0.784 0.178 0.163
Rb 0.966 0.979 0.949
Rb 0.441 0.158 0.858
Rb 0.979 0.444 0.492
Rb 0.486 0.255 0.600
Ca 0.240 0.233 0.298
Ca 0.630 0.864 0.359
Ca 0.369 0.555 0.118
Ca 0.249 0.792 0.281
Ca 0.607 0.367 0.353
Ca 0.354 0.063 0.108
Sn 0.848 0.851 0.755
Sn 0.088 0.567 0.698
Sn 0.849 0.346 0.752
Sn 0.104 0.056 0.707
H 0.736 0.939 0.651
H 0.575 0.140 0.316
H 0.234 0.532 0.253
H 0.523 0.635 0.364
H 0.215 0.485 0.801
H 0.330 0.306 0.419
H 0.346 0.292 0.153
H 0.609 0.524 0.025
H 0.755 0.770 0.488
H 0.514 0.896 0.228
H 0.163 0.171 0.994
H 0.738 0.410 0.647
H 0.931 0.820 0.305
H 0.150 0.072 0.218
H 0.301 0.948 0.379
H 0.222 0.981 0.812
H 0.927 0.336 0.318
H 0.267 0.822 0.133
H 0.633 0.027 0.039
H 0.747 0.257 0.481
H 0.605 0.475 0.211
H 0.137 0.643 0.016
Rb has 3 to 6 H at 2.62–3.23 Å; Ca has 6 or 7 H at 2.17–2.51 Å; Sn has 1 H at 1.79–1.81 Å.

The lowest states of the two searches for Rb3CaSnH5, in the potential:
group  atoms  Å³/atom  meV/atom
C2/m      20    23.15       0.0
Cm        20    23.67       2.0
Cm        20    23.68       2.0
Cm        20    23.62       2.8
Cm        20    23.62       2.8
Pm        20    23.22       5.6
Pm        20    22.90       6.1
Cm        20    23.76       6.6
Cm        20    23.76       6.6
P1        40    23.64       6.6
P1        40    23.64       6.6
Cm        20    23.58       7.1

The lowest of them:
Cm; a 30.866, b 4.504, c 6.702, α 90.0, β 96.4, γ 90.0
Rb 2a 0.126 0.000 0.019
Rb 2a 0.303 0.000 0.847
Rb 2a 0.032 0.000 0.472
Rb 2a 0.158 0.500 0.548
Rb 2a 0.335 0.500 0.377
Rb 2a 0.429 0.500 0.923
Ca 2a 0.430 0.000 0.422
Ca 2a 0.031 0.500 0.973
Sn 2a 0.239 0.000 0.337
Sn 2a 0.222 0.500 0.059
H 2a 0.029 0.000 0.973
H 2a 0.376 0.000 0.633
H 2a 0.085 0.500 0.763
H 2a 0.279 0.500 0.016
H 2a 0.480 0.000 0.197
H 2a 0.432 0.500 0.421
H 2a 0.086 0.500 0.236
H 2a 0.375 0.000 0.160
H 2a 0.480 0.000 0.697
H 2a 0.182 0.000 0.379
Rb has 4 to 11 H at 2.66–3.37 Å; Ca has 6 H at 2.25–2.30 Å; Sn has 1 H at 1.80 Å.

The lowest states of the two searches for Rb3CaSn2H5, in the potential:
group  atoms  Å³/atom  meV/atom
P21       22    23.29       0.0
Pm        11    23.29       0.1
Pm        11    23.30       0.1
Pm        22    24.06       2.4
P-1       22    23.04       4.2
Pm        22    23.32       7.1
Cc        22    23.32       8.2
C2        22    23.08       9.5
P1        22    23.09      10.1
P1        22    23.09      10.4
Pm        22    23.50      12.4
Pm        22    23.47      12.6

The lowest of them:
P1; a 4.595, b 4.906, c 22.729, α 90.3, β 90.0, γ 90.0
Rb 0.438 0.226 0.646
Rb 0.933 0.756 0.955
Rb 0.437 0.241 0.828
Rb 0.434 0.730 0.142
Rb 0.937 0.260 0.452
Rb 0.936 0.245 0.269
Ca 0.938 0.738 0.736
Ca 0.437 0.747 0.361
Sn 0.438 0.774 0.510
Sn 0.938 0.712 0.587
Sn 0.434 0.265 0.009
Sn 0.934 0.221 0.088
H 0.938 0.741 0.834
H 0.938 0.238 0.738
H 0.938 0.350 0.578
H 0.438 0.136 0.519
H 0.438 0.739 0.737
H 0.437 0.247 0.359
H 0.937 0.747 0.360
H 0.934 0.857 0.081
H 0.433 0.629 0.017
H 0.437 0.745 0.264
Rb has 4 to 8 H at 2.76–3.37 Å; Ca has 5 H at 2.22–2.45 Å; Sn has 1 H at 1.79 Å.

The lowest states of the two searches for RbCaSnH3, in the potential:
group  atoms  Å³/atom  meV/atom
Cm        24    20.88       0.0
P1        48    20.89       1.0
P1        48    21.19       2.5
P1        48    21.27       3.4
P1        48    20.77       3.6
P1        48    20.56       4.5
P21       24    19.83      13.3
P1        24    19.82      14.8
P21       24    19.71      15.5
P21       24    19.77      16.0
P21/m     12    22.40      17.7
P21       24    20.20      22.4

The lowest of them:
Cm; a 13.009, b 4.188, c 18.649, α 90.0, β 99.4, γ 90.0
Rb 2a 0.655 0.500 0.421
Rb 2a 0.671 0.500 0.223
Rb 2a 0.934 0.500 0.741
Rb 2a 0.933 0.500 0.539
Ca 2a 0.923 0.500 0.101
Ca 2a 0.931 0.000 0.934
Ca 2a 0.673 0.000 0.031
Ca 2a 0.681 0.500 0.864
Sn 2a 0.866 0.000 0.356
Sn 2a 0.949 0.500 0.281
Sn 2a 0.711 0.000 0.593
Sn 2a 0.660 0.500 0.685
H 2a 0.587 0.000 0.315
H 2a 0.879 0.000 0.052
H 2a 0.989 0.500 0.996
H 2a 0.597 0.000 0.130
H 2a 0.524 0.500 0.646
H 2a 0.749 0.500 0.085
H 2a 0.725 0.000 0.913
H 2a 0.507 0.500 0.835
H 2a 0.846 0.000 0.632
H 2a 0.615 0.500 0.969
H 2a 0.855 0.500 0.879
H 2a 0.953 0.000 0.442
Rb has 3 to 7 H at 2.72–3.10 Å; Ca has 5 or 8 H at 2.23–2.65 Å; Sn has 1 H at 1.80–1.81 Å.

The lowest states of the two searches for Rb2SnH2, in the potential:
group  atoms  Å³/atom  meV/atom
P-1       10    28.86       0.0
P1        10    28.87       0.0
P1        10    28.42       2.7
P1        30    28.84       3.8
P1        30    28.83       3.9
P1        20    28.84       5.7
P1        20    28.85       6.0
P21/m     20    28.77       7.1
Pm        30    28.78       7.3
P1        30    28.79       7.4
P1        30    28.82       7.4
P1        30    28.80       7.4

The lowest of them:
P-1; a 4.534, b 5.864, c 11.217, α 104.6, β 90.4, γ 90.0
Rb 2i 0.753 0.104 0.671
Rb 2i 0.252 0.290 0.082
Sn 2i 0.251 0.554 0.587
H 2i 0.251 0.856 0.578
H 2i 0.750 0.213 0.924
Rb has 4 H at 2.75–2.94 Å; Sn has 1 H at 1.80 Å.

The lowest states of the two searches for Rb2Sn2H, in the potential:
group  atoms  Å³/atom  meV/atom
P-1       20    33.49       0.0
P2/c      20    33.63       0.4
P-1       20    33.89       2.5
P1        20    33.77       2.6
P1        20    33.34       2.8
Pc        20    33.98       4.1
P1        20    32.13       5.8
Cc        20    32.23       6.4
P1        20    32.39       7.2
P-1       20    35.18       9.9
P1        20    35.80      10.9
P1        20    35.83      10.9

The lowest of them:
P-1; a 7.484, b 7.818, c 13.139, α 74.8, β 86.1, γ 64.7
Rb 2i 0.403 0.328 0.912
Rb 2i 0.258 0.823 0.554
Rb 2i 0.960 0.892 0.856
Rb 2i 0.740 0.716 0.369
Sn 2i 0.125 0.573 0.146
Sn 2i 0.502 0.780 0.805
Sn 2i 0.810 0.719 0.651
Sn 2i 0.297 0.608 0.329
H 2i 0.076 0.791 0.369
H 2i 0.441 0.069 0.129
Rb has 1 or 2 H at 2.81–3.34 Å; Sn has 1 bonded H or none, the nearest at 1.83 Å.

The lowest states of the two searches for Rb5Sn4H, in the potential:
group  atoms  Å³/atom  meV/atom
P1        20    39.46       0.0
P1        20    39.46       0.0
P1        20    39.37       0.5
C2        20    38.94       1.2
C2        30    38.95       1.6
P-4       20    38.97       1.9
C2        10    39.06       2.2
C2        10    39.05       2.2
P-1       20    39.14       2.8
P-1       20    40.88       4.0
P-1       20    40.87       4.0
P21       20    40.48       4.1

The lowest of them:
P1; a 8.603, b 8.627, c 12.387, α 79.4, β 80.5, γ 61.2
Rb 0.685 0.783 0.872
Rb 0.084 0.699 0.297
Rb 0.145 0.748 0.971
Rb 0.201 0.092 0.305
Rb 0.237 0.170 0.005
Rb 0.712 0.857 0.553
Rb 0.273 0.720 0.572
Rb 0.691 0.210 0.291
Rb 0.761 0.258 0.963
Rb 0.844 0.279 0.568
Sn 0.641 0.656 0.339
Sn 0.253 0.056 0.729
Sn 0.062 0.443 0.729
Sn 0.882 0.522 0.144
Sn 0.652 0.903 0.144
Sn 0.289 0.290 0.532
Sn 0.450 0.258 0.733
Sn 0.499 0.665 0.138
H 0.014 0.027 0.126
H 0.965 0.972 0.447
Rb has 0 to 2 H at 2.84–3.21 Å; Sn has no H nearer than 3.72 Å.

The lowest states of the two searches for RbCa2H5, in the potential:
group  atoms  Å³/atom  meV/atom
P21/c     32    14.84       0.0
Pmc21     16    15.23       4.7
Pmc21     16    15.23       4.7
P21/c     32    14.90       5.1
Cmc21     16    15.54       7.7
Pmc21     32    14.92       9.5
P-62m     16    14.95      11.7
P1        32    15.83      15.4
P1        64    15.07      15.7
Pnma      32    16.22      17.5
P-1       32    16.28      17.7
P21       16    16.17      17.8

The lowest of them:
P21/c; a 7.383, b 6.280, c 10.239, α 90.0, β 90.3, γ 90.0
Rb 4e 0.512 0.943 0.836
Ca 4e 0.763 0.054 0.496
Ca 4e 0.004 0.990 0.824
H 4e 0.032 0.150 0.392
H 4e 0.795 0.303 0.213
H 4e 0.810 0.427 0.496
H 4e 0.188 0.172 0.678
H 4e 0.476 0.339 0.929
Rb has 8 H at 2.68–2.99 Å; Ca has 7 or 8 H at 2.29–2.45 Å.

The lowest states of the two searches for Rb2Ca3H8, in the potential:
group  atoms  Å³/atom  meV/atom
P1        52    16.58       0.0
P1        52    16.57       0.9
Ima2      52    16.57       2.1
Cm        52    16.64       3.3
P1        52    16.62       5.3
Cm        52    16.54       5.7
P21       52    16.44      10.2
Pnma      52    16.36      12.0
Pbcn      52    16.37      12.4
C2        52    16.35      13.0
P1        52    16.51      13.9
P1        52    16.54      14.2

The lowest of them:
P1; a 6.242, b 6.301, c 22.367, α 81.9, β 82.0, γ 89.8
Rb 0.906 0.569 0.899
Rb 0.020 0.648 0.699
Rb 0.804 0.470 0.103
Rb 0.713 0.390 0.302
Rb 0.404 0.071 0.899
Rb 0.490 0.191 0.699
Rb 0.303 0.968 0.103
Rb 0.196 0.849 0.302
Ca 0.855 0.020 0.000
Ca 0.655 0.888 0.412
Ca 0.133 0.707 0.509
Ca 0.749 0.919 0.206
Ca 0.023 0.180 0.583
Ca 0.954 0.118 0.795
Ca 0.354 0.520 0.000
Ca 0.145 0.245 0.411
Ca 0.565 0.323 0.510
Ca 0.255 0.416 0.206
Ca 0.603 0.776 0.583
Ca 0.460 0.626 0.795
H 0.706 0.871 0.798
H 0.203 0.367 0.496
H 0.332 0.997 0.545
H 0.103 0.768 0.998
H 0.005 0.161 0.689
H 0.507 0.672 0.198
H 0.952 0.831 0.592
H 0.002 0.668 0.206
H 0.923 0.089 0.366
H 0.904 0.073 0.897
H 0.602 0.773 0.000
H 0.511 0.677 0.495
H 0.812 0.971 0.103
H 0.665 0.115 0.593
H 0.660 0.845 0.310
H 0.207 0.872 0.795
H 0.207 0.372 0.795
H 0.279 0.894 0.418
H 0.860 0.027 0.490
H 0.608 0.273 0.000
H 0.515 0.689 0.689
H 0.002 0.168 0.206
H 0.825 0.490 0.559
H 0.504 0.169 0.201
H 0.516 0.234 0.418
H 0.408 0.570 0.897
H 0.109 0.268 0.998
H 0.898 0.563 0.426
H 0.295 0.467 0.103
H 0.310 0.475 0.591
H 0.242 0.387 0.310
H 0.708 0.373 0.793
Rb has 5 to 12 H at 2.59–3.22 Å; Ca has 6 to 8 H at 2.15–2.66 Å.

The lowest states of the two searches for Rb3CaH5, in the potential:
group   atoms  Å³/atom  meV/atom
Cm         27    22.03       0.0
P4/mmm      9    22.02       0.3
P4/mmm      9    22.02       0.3
Pm         27    22.05       1.4
Pmm2       27    22.05       1.5
P4mm       27    22.05       1.6
C2/m       27    22.06       5.4
C2         18    21.96       6.0
C2/m       18    21.97       6.9
P1         27    22.04      10.2
Immm        9    22.16      18.6
Imm2       27    21.92      19.8

The lowest of them:
Cm; a 6.223, b 6.222, c 30.719, α 90.0, β 90.0, γ 90.0
Rb 2a 0.483 0.000 0.103
Rb 2a 0.483 0.000 0.245
Rb 2a 0.983 0.000 0.007
Rb 2a 0.480 0.000 0.436
Rb 2a 0.480 0.000 0.578
Rb 2a 0.981 0.000 0.340
Rb 2a 0.483 0.000 0.912
Rb 2a 0.981 0.000 0.675
Rb 2a 0.982 0.000 0.816
Ca 2a 0.983 0.000 0.174
Ca 2a 0.980 0.000 0.507
Ca 2a 0.481 0.000 0.745
H 2a 0.983 0.000 0.099
H 2a 0.983 0.000 0.248
H 4b 0.733 0.750 0.174
H 2a 0.483 0.000 0.008
H 2a 0.980 0.000 0.432
H 2a 0.981 0.000 0.582
H 4b 0.730 0.750 0.507
H 2a 0.481 0.000 0.340
H 4b 0.732 0.250 0.745
H 2a 0.983 0.000 0.911
H 2a 0.481 0.000 0.670
H 2a 0.482 0.000 0.820
Rb has 6 or 9 H at 2.83–3.12 Å; Ca has 6 H at 2.20–2.30 Å.
